# A shear to the peak of the stress for F1-1: Ti6Sn2PbBr36

Its self-consistent runs, the preliminary ones and those for corrections included. Energies and band edges depend on the cutoff and k-points, and different programs and functionals share no zero. A gap that is reported also takes in k-points off these meshes
| Program | Functional | Cutoff (eV) | Cell | Å³/atom | k-points | Energy (eV) | Band edges on its mesh (eV) | Pressure (GPa) | Largest force (eV/Å) |
| --- | --- | --- | --- | --- | --- | --- | --- | --- | --- |
| Our DFT code | r2scan+rvv10 | 500 | Pb1Ti6Sn2Br36 | 34.352 | 5 | −139556.12419 | 0.9771 2.9370 | 0.000 | 0.0006 |
| Our DFT code | r2scan+rvv10 | 500 | Pb1Ti6Sn2Br36 | 34.352 | 11 | −139556.12438 | 0.9874 2.9372 | −0.000 | 0.0006 |
| Our DFT code | r2scan+rvv10 | 500 | Pb1Ti6Sn2Br36 | 34.352 | 7 | −139556.12060 | 0.9852 2.9426 | 0.006 | 0.0008 |
| Our DFT code | r2scan+rvv10 | 500 | Pb1Ti6Sn2Br36 | 34.696 | 7 | −139556.11237 | 0.8926 2.8508 | −0.074 | 0.0013 |
| Our DFT code | r2scan+rvv10 | 500 | Pb1Ti6Sn2Br36 | 34.696 | 7 | −139556.11475 | 0.8879 2.8514 | −0.072 | 0.0006 |
| Our DFT code | r2scan+rvv10 | 500 | Pb1Ti6Sn2Br36 | 34.696 | 7 | −139556.11372 | 0.8908 2.8514 | −0.072 | 0.0018 |
| Our DFT code | r2scan+rvv10 | 500 | Pb1Ti6Sn2Br36 | 34.352 | 7 | −139556.11769 | 0.9856 2.9442 | 0.009 | 0.0021 |
| Our DFT code | r2scan+rvv10 | 500 | Pb1Ti6Sn2Br36 | 34.352 | 7 | −139556.11762 | 0.9820 2.9447 | 0.010 | 0.0010 |
| Our DFT code | r2scan+rvv10 | 500 | Pb1Ti6Sn2Br36 | 34.378 | 7 | −139556.12069 | 0.9777 2.9355 | −0.000 | 0.0016 |
| Our DFT code | r2scan+rvv10 | 500 | Pb1Ti6Sn2Br36 | 34.456 | 7 | −139556.06977 | 0.9847 2.9193 | 0.014 | 0.0016 |
| Our DFT code | r2scan+rvv10 | 500 | Pb1Ti6Sn2Br36 | 34.517 | 7 | −139556.07000 | 0.9669 2.9032 | −0.001 | 0.0002 |
| Our DFT code | r2scan+rvv10 | 500 | Pb1Ti6Sn2Br36 | 34.702 | 7 | −139555.92945 | 0.9553 2.8599 | 0.026 | 0.0022 |
| Our DFT code | r2scan+rvv10 | 500 | Pb1Ti6Sn2Br36 | 34.810 | 7 | −139555.93040 | 0.9241 2.8318 | 0.002 | 0.0004 |
| Our DFT code | r2scan+rvv10 | 500 | Pb1Ti6Sn2Br36 | 35.103 | 7 | −139555.73840 | 0.8777 2.7603 | 0.024 | 0.0005 |
| Our DFT code | r2scan+rvv10 | 500 | Pb1Ti6Sn2Br36 | 35.223 | 7 | −139555.74065 | 0.8438 2.7304 | 0.001 | 0.0004 |
| Our DFT code | r2scan+rvv10 | 500 | Pb1Ti6Sn2Br36 | 35.637 | 7 | −139555.52666 | 0.7552 2.6322 | 0.016 | 0.0011 |
| Our DFT code | r2scan+rvv10 | 500 | Pb1Ti6Sn2Br36 | 35.732 | 7 | −139555.52947 | 0.7290 2.6100 | 0.001 | 0.0004 |
| Our DFT code | r2scan+rvv10 | 500 | Pb1Ti6Sn2Br36 | 35.750 | 7 | −139555.53018 | 0.7243 2.6062 | −0.000 | 0.0013 |
| Our DFT code | r2scan+rvv10 | 500 | Pb1Ti6Sn2Br36 | 36.281 | 7 | −139555.31690 | 0.5935 2.4878 | 0.011 | 0.0015 |
| Our DFT code | r2scan+rvv10 | 500 | Pb1Ti6Sn2Br36 | 36.351 | 7 | −139555.31940 | 0.5744 2.4721 | 0.002 | 0.0003 |
| Our DFT code | r2scan+rvv10 | 500 | Pb1Ti6Sn2Br36 | 35.486 | 7 | −139555.63678 | 0.7852 2.6675 | −0.002 | 0.0011 |
